# Inelastic neutron scattering: ZnCr2CuI2Br8, polymorph F3

The nominal charges in ZnCr2CuI2Br8 are Zn +2, Cr +3, Cu +2, I -1 and Br -1.

Inelastic neutron scattering of polymorph F3: peaks of a powder's coherent one-phonon spectrum at 20 K, from the learned potential's phonons, averaged over Q from 2 to 10 1/Å
Polymorph F3 is an ensemble of orderings, and the values are those of ordering F3-15 (P1, 42 atoms) alone. It stands for 46% of the weight at 300 K, which is its own and that of any other orderings that weren't calculated and are assigned to it. It is periodic, so disorder among the sites isn't included.
A peak is a bin, 0.48 meV wide, that stands over three combined standard errors above the dip between it and any higher one. The search starts after the first bin that lies wholly above 0.1 THz, and at most the ten highest are listed.
| Energy (meV) | THz | S (fm² per meV and atom) | Standard error of S over ten batches of directions |
| --- | --- | --- | --- |
| 5.0 | 1.22 | 0.3087 | ±0.0079 |
| 8.9 | 2.15 | 0.2490 | ±0.0053 |
| 14.2 | 3.43 | 0.1399 | ±0.0026 |
| 17.1 | 4.12 | 0.1221 | ±0.0017 |
| 19.0 | 4.59 | 0.1430 | ±0.0026 |
| 21.4 | 5.17 | 0.1033 | ±0.0024 |
| 22.8 | 5.52 | 0.0688 | ±0.0021 |
| 25.7 | 6.21 | 0.0349 | ±0.0011 |
| 31.9 | 7.72 | 0.0249 | ±0.0007 |
| 35.8 | 8.65 | 0.0260 | ±0.0011 |

Limits and warnings
The bars cover the sampling alone. Incoherent scattering, absorption, scattering by several phonons and the modes' widths are left out, as is which Q and E an instrument can reach.
In ordering F3-15 58% of the rms force at 600 K isn't harmonic, so its values at that temperature and above are rough.
For Zn in ordering F3-15 46% of the rms force isn't harmonic at 300 K, so that element's motion is rough from there.
In ordering F3-262 48% of the rms force at 600 K isn't harmonic, so its values at that temperature and above are rough.
For Zn in ordering F3-262 58% of the rms force isn't harmonic at 300 K, so that element's motion is rough from there.
In ordering F3-566 55% of the rms force at 600 K isn't harmonic, so its values at that temperature and above are rough.
For Zn in ordering F3-566 59% of the rms force isn't harmonic at 300 K, so that element's motion is rough from there.
In ordering F3-1 50% of the rms force at 600 K isn't harmonic, so its values at that temperature and above are rough.
For Zn in ordering F3-1 61% of the rms force isn't harmonic at 300 K, so that element's motion is rough from there.
No separate long-range electric term is added to the phonons, so the splitting of longitudinal from transverse optical modes is missing at Γ and rough near it.
The potential has no spins, and magnetic scattering is left out.

Wall time and hardware
The phonons, the pair distributions and the neutron spectra together, in the learned potential, for ordering F3-15 (42 atoms in the cell): 40 s on one H100 and 20 CPU cores, both shared with up to five other calculations.
The phonons, the pair distributions and the neutron spectra together, in the learned potential, for ordering F3-262 (42 atoms in the cell): 49 s on one H100 and 20 CPU cores, both shared with up to five other calculations.
The phonons, the pair distributions and the neutron spectra together, in the learned potential, for ordering F3-566 (42 atoms in the cell): 40 s on one H100 and 20 CPU cores, both shared with up to five other calculations.
The phonons, the pair distributions and the neutron spectra together, in the learned potential, for ordering F3-1 (42 atoms in the cell): 38 s on one H100 and 20 CPU cores, both shared with up to five other calculations.
